# Phonons of S1806 in DFT: AlAsXeO5

Calculated with VASP (r²SCAN+rVV10) and phonopy.

## The displacements

| Run | Atom | Displacement (Å) | Energy above the undisplaced cell (meV) | Restoring force over displacement (eV/Å²) | Electronic steps |
| --- | --- | --- | --- | --- | --- |
| 1 | O 1 | −0.0060 0.0122 −0.0146 | 5.11 | 26.383 | 10 |
| 2 | O 1 | −0.0134 0.0000 0.0148 | 2.29 | 10.746 | 10 |
| 3 | O 5 | −0.0134 0.0000 0.0148 | 2.70 | 13.779 | 13 |
| 4 | O 5 | −0.0060 0.0122 −0.0146 | 4.88 | 22.475 | 11 |
| 5 | O 5 | −0.0060 −0.0122 −0.0146 | 2.56 | 12.526 | 10 |
| 6 | O 13 | −0.0060 0.0122 −0.0146 | 2.08 | 9.180 | 10 |
| 7 | O 13 | −0.0134 0.0000 0.0148 | 7.23 | 35.188 | 10 |
| 8 | O 21 | −0.0060 0.0122 −0.0146 | 2.23 | 10.688 | 11 |
| 9 | O 21 | −0.0134 0.0000 0.0148 | 3.09 | 15.814 | 10 |
| 10 | Al 41 | −0.0060 0.0122 −0.0146 | 4.01 | 19.534 | 11 |
| 11 | Al 41 | −0.0134 0.0000 0.0148 | 4.28 | 21.114 | 11 |
| 12 | As 49 | −0.0060 0.0122 −0.0146 | 9.92 | 48.781 | 13 |
| 13 | As 49 | −0.0134 0.0000 0.0148 | 10.01 | 49.744 | 11 |
| 14 | Xe 57 | −0.0134 0.0000 0.0148 | 2.38 | 11.259 | 10 |
| 15 | Xe 57 | −0.0060 0.0122 −0.0146 | 2.38 | 11.231 | 11 |
| 16 | Xe 57 | −0.0060 −0.0122 −0.0146 | 2.13 | 9.988 | 11 |
| 17 | O 1 | 0.0060 −0.0122 0.0146 | 5.45 | 25.027 | 11 |
| 18 | O 1 | 0.0134 0.0000 −0.0148 | 2.00 | 10.600 | 11 |
| 19 | O 5 | 0.0134 0.0000 −0.0148 | 3.05 | 13.637 | 11 |
| 20 | O 5 | 0.0060 −0.0122 0.0146 | 4.70 | 24.181 | 11 |
| 21 | O 5 | 0.0060 0.0122 0.0146 | 2.84 | 13.237 | 11 |
| 22 | O 13 | 0.0060 −0.0122 0.0146 | 1.86 | 9.186 | 11 |
| 23 | O 13 | 0.0134 0.0000 −0.0148 | 6.92 | 35.405 | 10 |
| 24 | O 21 | 0.0060 −0.0122 0.0146 | 2.28 | 10.538 | 11 |
| 25 | O 21 | 0.0134 0.0000 −0.0148 | 3.28 | 15.943 | 13 |
| 26 | Al 41 | 0.0060 −0.0122 0.0146 | 4.18 | 20.106 | 10 |
| 27 | Al 41 | 0.0134 0.0000 −0.0148 | 4.36 | 22.021 | 11 |
| 28 | As 49 | 0.0060 −0.0122 0.0146 | 9.82 | 48.592 | 13 |
| 29 | As 49 | 0.0134 0.0000 −0.0148 | 9.67 | 48.635 | 11 |
| 30 | Xe 57 | 0.0134 0.0000 −0.0148 | 2.38 | 11.275 | 11 |
| 31 | Xe 57 | 0.0060 −0.0122 0.0146 | 2.38 | 11.247 | 11 |
| 32 | Xe 57 | 0.0060 0.0122 0.0146 | 2.13 | 10.002 | 10 |

## The run that the report quotes

```
DAV:   5    -0.674841166755E+03    0.24401E-03   -0.11963E-02  5360   0.647E-01    0.204E-01
DAV:   6    -0.674840887764E+03    0.27899E-03   -0.25203E-03  5048   0.256E-01    0.104E-01
DAV:   7    -0.674840974683E+03   -0.86919E-04   -0.11188E-03  5824   0.134E-01    0.642E-02
DAV:   8    -0.674840991779E+03   -0.17097E-04   -0.13136E-04  4800   0.610E-02    0.252E-02
DAV:   9    -0.674840981692E+03    0.10087E-04   -0.55740E-05  4680   0.315E-02    0.121E-02
DAV:  10    -0.674840983963E+03   -0.22705E-05   -0.47097E-06  2896   0.116E-02    0.496E-03
DAV:  11    -0.674840983704E+03    0.25878E-06   -0.12949E-06  2304   0.763E-03
   1 F= -.67484098E+03 E0= -.67484098E+03  d E =-.287639E-33
```

```
  FREE ENERGIE OF THE ION-ELECTRON SYSTEM (eV)
  ---------------------------------------------------
  free  energy   TOTEN  =      -674.84098370 eV

  energy  without entropy=     -674.84098370  energy(sigma->0) =     -674.84098370
 POSITION                                       TOTAL-FORCE (eV/Angst)
 -----------------------------------------------------------------------------------
     -8.27922     -4.69700      0.77308        -0.024418      0.000000     -0.009513
     -6.41869      1.56567     -6.73501        -0.016666     -0.000000     -0.196063
     -8.27922      1.56567      0.77308        -0.010633      0.000000     -0.013777
     -3.33518      1.56567      0.75789        -0.006378      0.000000     -0.013090
     -3.77551     -3.31161     -1.62976         0.085217      0.176373     -0.175189
     -8.71956      2.95106     -1.61457        -0.009137     -0.012203      0.004784
     -3.77551      2.95106     -1.62976        -0.004792     -0.007072      0.002970
     -8.71956     -3.31161     -1.61457        -0.011521     -0.006769      0.001941
     -6.85903      0.18027     -9.12266         0.085217     -0.176373     -0.175189
     -8.71956      0.18027     -1.61457        -0.009137      0.012203      0.004784
     -3.77551      0.18027     -1.62976        -0.004792      0.007072      0.002970
     -5.63604      0.18027      5.87833        -0.011521      0.006769      0.001941
     -3.92219      1.56567     -7.90481         0.006392      0.000000     -0.006309
     -5.78272      1.56567     -0.39672         0.013377      0.000000     -0.000287
     -3.92219     -4.69700     -7.90481         0.005674      0.000000      0.002076
     -8.86624      1.56567     -7.88962         0.413409      0.000000     -0.128769
     -9.04942     -1.56567      0.44229        -0.014888      0.000993     -0.001006
     -4.10537     -1.56567      0.42710        -0.000768      0.000273     -0.020633
     -9.04942      4.69700      0.44229        -0.014888     -0.000993     -0.001006
     -7.18889     -1.56567     -7.06580        -0.000768     -0.000273     -0.020633
    -10.15271      1.56567     -4.34832        -0.015663      0.000000      0.013045
     -5.20867      1.56567     -4.36351        -0.006078      0.000000      0.005353
     -7.06919      1.56567      3.14458        -0.011053      0.000000      0.004690
     -5.20867     -4.69700     -4.36351         0.001045      0.000000      0.002409
     -6.11258     -0.18027      1.66014         0.006472     -0.002504     -0.003382
     -7.33557     -0.18027    -13.34085         0.005947     -0.010979     -0.004834
     -9.19609     -0.18027     -5.83276        -0.000320     -0.037122      0.010496
     -4.25205     -0.18027     -5.84795         0.012128     -0.016715     -0.005536
     -9.19609      3.31161     -5.83276        -0.000320      0.037122      0.010496
     -4.25205      3.31161     -5.84795         0.012128      0.016715     -0.005536
     -9.19609     -2.95106     -5.83276         0.006472      0.002504     -0.003382
     -4.25205     -2.95106     -5.84795         0.005947      0.010979     -0.004834
     -4.69239      4.69700     -8.23560        -0.002879     -0.006254      0.005203
     -9.63643     -1.56567     -8.22041         0.006981     -0.008143      0.009272
     -4.69239     -1.56567     -8.23560        -0.002879      0.006254      0.005203
     -6.55291     -1.56567     -0.72751         0.006981      0.008143      0.009272
     -2.81890     -1.56567     -3.11420        -0.000576     -0.001525      0.006293
     -7.76294      4.69700     -3.09901         0.008514      0.002948     -0.002436
     -5.90242     -1.56567    -10.60710        -0.000576      0.001525      0.006293
     -7.76294     -1.56567     -3.09901         0.008514     -0.002948     -0.002436
     -9.64701      1.56567     -6.25043         0.075593      0.000000     -0.082693
     -4.70296      1.56567     -6.26562        -0.023767      0.000000      0.005017
     -6.56349      1.56567      1.24247         0.003747      0.000000     -0.003239
     -4.70296     -4.69700     -6.26562         0.002416      0.000000     -0.005819
     -3.32460     -1.56567     -1.21209         0.010533      0.045487      0.013577
     -8.26865      4.69700     -1.19690         0.006649      0.007809      0.003459
     -6.40812     -1.56567     -8.70500         0.010533     -0.045487      0.013577
     -8.26865     -1.56567     -1.19690         0.006649     -0.007809      0.003459
     -7.20329      1.56567     -8.23511        -0.631233      0.000000      0.733014
     -9.07723      1.56567     -0.71218         0.019653      0.000000     -0.004301
     -4.13319      1.56567     -0.72737         0.003434      0.000000      0.003519
     -9.07723     -4.69700     -0.71218         0.030476      0.000000      0.005540
     -5.75490     -1.56567      0.75775        -0.016881     -0.037019      0.005503
     -3.89438      4.69700     -6.75034        -0.002195     -0.002902      0.009875
     -8.83842     -1.56567     -6.73515        -0.016881      0.037019      0.005503
     -3.89438     -1.56567     -6.75034        -0.002195      0.002902      0.009875
     -4.62528      0.00000    -11.23935         0.013672     -0.000283     -0.013225
     -6.48580      0.00000     -3.73126        -0.000418      0.002901     -0.004518
     -1.54176      0.00000     -3.74645         0.003805      0.004240     -0.001862
     -3.40229      0.00000      3.76164        -0.010206     -0.006047      0.003847
     -1.54176     -3.13133     -3.74645         0.013672      0.000283     -0.013225
     -6.48580      3.13133     -3.73126        -0.000418     -0.002901     -0.004518
     -1.54176      3.13133     -3.74645         0.003805     -0.004240     -0.001862
     -6.48580     -3.13133     -3.73126        -0.010206      0.006047      0.003847
 -----------------------------------------------------------------------------------
    total drift:                               -0.000688      0.000000     -0.002325
```

## Frequencies at the wave vectors that the supercell holds, in THz

(0.500, 0.000, 0.500): 1.16 1.29 1.92 2.23 2.38 2.53 3.30 3.37 4.17 4.24 4.66 4.76 6.04 6.66 7.44 7.66 7.79 8.11 8.55 8.56 8.97 9.06 9.56 10.06 10.76 12.00 12.05 12.65 12.89 13.95 14.53 14.93 15.13 15.35 15.57 16.37 17.11 17.12 18.05 18.52 24.62 24.64 24.97 25.24 26.95 26.95 27.60 27.99

(0.250, 0.500, 0.250): 1.87 1.87 2.83 2.83 3.41 3.41 4.02 4.02 4.62 4.62 5.04 5.04 5.30 5.30 6.60 6.60 8.25 8.25 9.06 9.06 9.74 9.74 10.45 10.45 11.16 11.16 12.07 12.07 13.27 13.27 14.61 14.61 15.38 15.38 15.95 15.95 17.08 17.08 18.00 18.00 24.66 24.66 25.39 25.39 26.96 26.96 27.84 27.84

Further known sources of error: the phonons' missing dipole–dipole term.
